# Thermal conductivity of the lattice: PoGeO3, polymorph S2

The DFT runs are in VASP (r²SCAN+rVV10).

The nominal charges in PoGeO3 are Po +2, Ge +4 and O -2.

Thermal conductivity of the lattice of polymorph S2, from three-phonon and isotope scattering in PET-MAD (phono3py, relaxation times, with the terms between branches)
| T (K) | Mean over directions (W/(m K)) | Share from coherence between branches |
| --- | --- | --- |
| 100 | 0.847 | 21% |
| 200 | 0.675 | 44% |
| 300 | 0.634 | 58% |
| 600 | 0.617 | 77% |
| 900 | 0.625 | 84% |

At 300 K, in W/(m K)
| Mean | Error bar | Along a | Along b | Along c | Mean with 30 nm grains |
| --- | --- | --- | --- | --- | --- |
| 0.63 | ±0.20 | 0.616 | 0.632 | 0.635 | 0.607 |

Sources of the error bar of S2, added in quadrature
| Source | Arithmetic | Change (W/(m K)) |
| --- | --- | --- |
| Mesh, carried on to an endless one | (0.634 − 0.619)/(∛(180/84) − 1) | 0.052 |
| Range of the constants | 0.812 − 0.619 | 0.193 |
| The potential against DFT, in the particle part | 0.268 × (0.94²/0.97^3.5 − 1) | −0.005 |
| The potential against DFT, in the coherence | 0.366 × (1/√0.97 − 1) | 0.006 |

Diffusivity κ/C and effusivity √(κC) of S2, from the mean conductivity and the harmonic heat capacity
| T (K) | κ (W/(m K)) | C (MJ/(m³ K)) | Diffusivity (mm²/s) | Effusivity (W √s/(m² K)) |
| --- | --- | --- | --- | --- |
| 100 | 0.847 | 1.06 | 0.802 | 950 |
| 300 | 0.634 | 1.93 | 0.328 | 1110 |
| 600 | 0.617 | 2.29 | 0.269 | 1190 |

The modes of S2 at 300 K, with medians weighted by the heat carried as particles
| Median frequency (THz) | Speed (km/s) | Lifetime (ps) | Mean free path (nm) |
| --- | --- | --- | --- |
| 2.2 | 1.05 | 1.0 | 0.99 |

Anharmonicity of S2
| T (K) | Width ÷ frequency, capped at 100%, mean by heat capacity | Heat capacity in overdamped modes | Anharmonic share of the rms force |
| --- | --- | --- | --- |
| 100 | 2.7% | 0.0% | 20% |
| 300 | 6.2% | 0.0% | 26% |
| 600 | 11.3% | 0.2% | 39% |

The potential's forces over r²SCAN+rVV10's, in a shaken cell of S2
| Part | Ratio | Rms miss |
| --- | --- | --- |
| Harmonic | 0.97 | 6% |
| Anharmonic | 0.94 | 9% |

Limits and warnings
The bar is the mean's alone, and covers the mesh and the range of the third-order constants, and the potential's difference from DFT. It doesn't cover the harmonic supercell's size, four-phonon scattering, the shift of frequencies with temperature or defects, which may matter more.
In S2 a shorter range for the third-order constants changes the value by 31%, so it isn't converged in that range.
This is the lattice's part alone. If it is a metal, as in the DFT that relaxed it, the electrons carry heat too and scatter the phonons, and both are left out.
As relaxed in the potential, S2 has only the symmetry P1 within the tolerance used, so tensors' entries that DFT's P-1 forbids, and small differences between its equal sites, shouldn't be trusted. This potential isn't exactly invariant under rotation, so that need not be a real distortion.
For O in S2 41% of the rms force isn't harmonic at 600 K, so that element's motion is rough from there.
No separate long-range electric term is added to the phonons, so the splitting of longitudinal from transverse optical modes is missing at Γ and rough near it.
The values are for a perfect crystal, and assume that the phase survives at each temperature.

Potential
The potential here is PET-MAD (pet-mad-s v1.6.0), an open one that learned r²SCAN and covers these elements. It has no spin–orbit coupling, and no bar covers that. Po is given a mass of 208.98, and the heat and damage of radioactive decay are left out.

Wall time and hardware
The test of anharmonicity, the third-order constants and phono3py's three runs, in PET-MAD, for S2 (30 atoms in the cell): 3,272 s on 60 CPU cores, of which the potential used 20.
Three self-consistent points with forces in r²SCAN+rVV10 (VASP, without symmetry), for S2 (30 atoms in the cell): 25 min on 60 CPU cores.


